# Powder patterns and thermal motion: Co3Mo5F26, polymorph S52

DFT here is VASP in r²SCAN+rVV10.

The nominal charges in Co3Mo5F26 are Co +2, Mo +4 and F -1.

Conventional cell of polymorph S52 at 300 K, from DFT's static cell and the learned potential's expansion by zero-point and thermal motion together
| Space group | a (Å) | b | c | α (°) | β | γ |
| --- | --- | --- | --- | --- | --- | --- |
| Cm | 9.756 | 11.728 | 7.707 | 90.0 | 90.3 | 90.0 |

Its highest X-ray peaks from 2θ = 3.1° to 70°, simulated for a wavelength of 1.5406 Å and lines 0.12° wide, each given by the reflection that adds the most at its top, and how far the learned potential's own cell would shift that
| h k l | d (Å) | 2θ (°) | Peak's height (highest = 100) | Shift in 2θ (°) |
| --- | --- | --- | --- | --- |
| 0 0 2 | 3.854 | 23.06 | 69 | −0.09 |
| 2 2 0 | 3.750 | 23.71 | 100 | −0.20 |
| 0 4 0 | 2.932 | 30.46 | 19 | −0.01 |
| 2 2 −2 | 2.693 | 33.24 | 19 | −0.13 |
| 2 2 2 | 2.682 | 33.38 | 22 | −0.30 |
| 4 4 0 | 1.875 | 48.51 | 14 | −0.43 |

Mean square displacements in S52 at 300 K, in the learned potential (Å²)
| F | Co | Mo |
| --- | --- | --- |
| 0.0181 | 0.0082 | 0.0062 |

Limits and warnings
Texture, absorption, anomalous scattering and diffuse scattering are left out.
The neutron pattern is the nuclei's alone, with no magnetic lines.
In S52 42% of the rms force at 600 K isn't harmonic, so its values at that temperature and above are rough.
For Co in S52 40% of the rms force isn't harmonic at 300 K, so that element's motion is rough from there.
No separate long-range electric term is added to the phonons, so the splitting of longitudinal from transverse optical modes is missing at Γ and rough near it.
Fluorescence from Co would raise the background at this wavelength (copper Kα₁).
